# A shear to the peak of the stress for S1: Se4Si3Cl4

Its self-consistent runs, the preliminary ones and those for corrections included. Energies and band edges depend on the cutoff and k-points, and different programs and functionals share no zero. A gap that is reported also takes in k-points off these meshes
| Program | Functional | Cutoff (eV) | Cell | Å³/atom | k-points | Energy (eV) | Band edges on its mesh (eV) | Pressure (GPa) | Largest force (eV/Å) |
| --- | --- | --- | --- | --- | --- | --- | --- | --- | --- |
| Our DFT code | r2scan+rvv10 | 500 | Si6Se8Cl8 | 27.531 | 10 | −56329.36023 | 3.1891 6.1422 | 0.000 | 0.0002 |
| Our DFT code | r2scan+rvv10 | 500 | Si6Se8Cl8 | 27.531 | 31 | −56329.36104 | 3.2138 6.1412 | −0.000 | 0.0010 |
| Our DFT code | r2scan+rvv10 | 500 | Si6Se8Cl8 | 27.531 | 16 | −56329.35921 | 3.1879 6.1526 | 0.003 | 0.0015 |
| Our DFT code | r2scan+rvv10 | 500 | Si6Se8Cl8 | 27.807 | 16 | −56329.35575 | 3.0841 6.0621 | −0.105 | 0.0008 |
| Our DFT code | r2scan+rvv10 | 500 | Si6Se8Cl8 | 27.807 | 16 | −56329.35129 | 3.0641 6.0203 | −0.174 | 0.0006 |
| Our DFT code | r2scan+rvv10 | 500 | Si6Se8Cl8 | 27.807 | 16 | −56329.35676 | 3.0883 6.0599 | −0.078 | 0.0011 |
| Our DFT code | r2scan+rvv10 | 500 | Si6Se8Cl8 | 27.531 | 16 | −56329.35582 | 3.1910 6.1527 | 0.007 | 0.0009 |
| Our DFT code | r2scan+rvv10 | 500 | Si6Se8Cl8 | 27.531 | 16 | −56329.35901 | 3.1881 6.1541 | 0.007 | 0.0005 |
| Our DFT code | r2scan+rvv10 | 500 | Si6Se8Cl8 | 27.543 | 16 | −56329.35944 | 3.1831 6.1461 | 0.001 | 0.0011 |
| Our DFT code | r2scan+rvv10 | 500 | Si6Se8Cl8 | 27.576 | 16 | −56329.33811 | 3.1681 6.1242 | 0.030 | 0.0012 |
| Our DFT code | r2scan+rvv10 | 500 | Si6Se8Cl8 | 27.682 | 16 | −56329.33901 | 3.1298 6.0907 | −0.008 | 0.0010 |
| Our DFT code | r2scan+rvv10 | 500 | Si6Se8Cl8 | 27.662 | 16 | −56329.33904 | 3.1371 6.0975 | 0.000 | 0.0014 |
| Our DFT code | r2scan+rvv10 | 500 | Si6Se8Cl8 | 27.818 | 16 | −56329.30861 | 3.0797 6.0248 | −0.025 | 0.0008 |
| Our DFT code | r2scan+rvv10 | 500 | Si6Se8Cl8 | 27.802 | 16 | −56329.32278 | 3.0870 6.0429 | −0.034 | 0.0011 |
| Our DFT code | r2scan+rvv10 | 500 | Si6Se8Cl8 | 27.663 | 16 | −56329.32531 | 3.1367 6.0948 | 0.013 | 0.0010 |
| Our DFT code | r2scan+rvv10 | 500 | Si6Se8Cl8 | 27.713 | 16 | −56329.32554 | 3.1208 6.0815 | −0.000 | 0.0007 |
| Our DFT code | r2scan+rvv10 | 500 | Si6Se8Cl8 | 27.603 | 16 | −56329.35176 | 3.1597 6.1218 | −0.003 | 0.0008 |
| Our DFT code | r2scan+rvv10 | 500 | Si6Se8Cl8 | 27.591 | 16 | −56329.35177 | 3.1642 6.1260 | 0.001 | 0.0011 |
| Our DFT code | r2scan+rvv10 | 500 | Si6Se8Cl8 | 27.740 | 16 | −56329.31726 | 3.1111 6.0646 | 0.010 | 0.0017 |
| Our DFT code | r2scan+rvv10 | 500 | Si6Se8Cl8 | 27.769 | 16 | −56329.31752 | 3.1024 6.0560 | 0.000 | 0.0016 |
| Our DFT code | r2scan+rvv10 | 500 | Si6Se8Cl8 | 27.716 | 16 | −56329.32865 | 3.1170 6.0766 | 0.000 | 0.0008 |
| Our DFT code | r2scan+rvv10 | 500 | Si6Se8Cl8 | 27.821 | 16 | −56329.30633 | 3.0879 6.0349 | −0.001 | 0.0011 |
| Our DFT code | r2scan+rvv10 | 500 | Si6Se8Cl8 | 27.818 | 16 | −56329.30635 | 3.0892 6.0357 | −0.000 | 0.0003 |
